# A shear to the peak of the stress for S53: NiH2BrN

Its self-consistent runs, the preliminary ones and those for corrections included. Energies and band edges depend on the cutoff and k-points, and different programs and functionals share no zero. A gap that is reported also takes in k-points off these meshes
| Program | Functional | Cutoff (eV) | Cell | Å³/atom | k-points | Energy (eV) | Band edges on its mesh (eV) | Pressure (GPa) | Largest force (eV/Å) |
| --- | --- | --- | --- | --- | --- | --- | --- | --- | --- |
| Our DFT code | r2scan+rvv10 (spin) | 500 | Ni8N8H16Br8 | 12.364 | 6 | −72432.09193 | 5.2751 6.3124 | −0.480 | 0.0312 |
| Our DFT code | r2scan+rvv10 (spin) | 500 | Ni8N8H16Br8 | 12.263 | 6 | −72432.11681 | 5.3840 6.3935 | −0.007 | 0.0059 |
| Our DFT code | r2scan+rvv10 (spin) | 500 | Ni8N8H16Br8 | 12.263 | 18 | −72432.11738 | 5.4318 6.3628 | −0.007 | 0.0059 |
| Our DFT code | r2scan+rvv10 (spin) | 500 | Ni8N8H16Br8 | 12.263 | 32 | −72432.11146 | 5.4632 6.3445 | 0.004 | 0.0020 |
| Our DFT code | r2scan+rvv10 (spin) | 500 | Ni8N8H16Br8 | 12.385 | 32 | −72432.10319 | 5.3248 6.2343 | −0.384 | 0.0010 |
| Our DFT code | r2scan+rvv10 (spin) | 500 | Ni8N8H16Br8 | 12.385 | 32 | −72432.10320 | 5.3248 6.2343 | −0.384 | 0.0010 |
| Our DFT code | r2scan+rvv10 (spin) | 500 | Ni8N8H16Br8 | 12.385 | 32 | −72432.10540 | 5.3215 6.2250 | −0.338 | 0.0012 |
| Our DFT code | r2scan+rvv10 (spin) | 500 | Ni8N8H16Br8 | 12.265 | 32 | −72432.11148 | 5.4604 6.3419 | −0.001 | 0.0021 |
| Our DFT code | r2scan+rvv10 (spin) | 500 | Ni8N8H16Br8 | 12.272 | 32 | −72432.02197 | 5.4587 6.3308 | 0.092 | 0.0003 |
| Our DFT code | r2scan+rvv10 (spin) | 500 | Ni8N8H16Br8 | 12.299 | 32 | −72432.02240 | 5.4274 6.3058 | 0.005 | 0.0016 |
| Our DFT code | r2scan+rvv10 (spin) | 500 | Ni8N8H16Br8 | 12.345 | 32 | −72431.74386 | 5.4002 6.2544 | 0.227 | 0.0014 |
| Our DFT code | r2scan+rvv10 (spin) | 500 | Ni8N8H16Br8 | 12.434 | 32 | −72431.74539 | 5.3007 6.1689 | 0.011 | 0.0012 |
| Our DFT code | r2scan+rvv10 (spin) | 500 | Ni8N8H16Br8 | 12.440 | 32 | −72431.74437 | 5.2940 6.1632 | −0.004 | 0.0006 |
| Our DFT code | r2scan+rvv10 (spin) | 500 | Ni8N8H16Br8 | 12.578 | 32 | −72430.84389 | 5.3938 6.1281 | −0.561 | 0.0012 |
| Our DFT code | r2scan+rvv10 (spin) | 500 | Ni8N8H16Br8 | 12.452 | 32 | −72430.86763 | 5.5961 6.2124 | −0.451 | 0.0016 |
| Our DFT code | r2scan+rvv10 (spin) | 500 | Ni8N8H16Br8 | 12.251 | 32 | −72430.91736 | 5.7927 6.4072 | −0.042 | 0.0010 |
| Our DFT code | r2scan+rvv10 (spin) | 500 | Ni8N8H16Br8 | 12.230 | 32 | −72430.91789 | 5.8144 6.4269 | 0.017 | 0.0029 |
| Our DFT code | r2scan+rvv10 (spin) | 500 | Ni8N8H16Br8 | 12.232 | 32 | −72430.91804 | 5.8110 6.4252 | 0.006 | 0.0016 |
| Our DFT code | r2scan+rvv10 (spin) | 500 | Ni8N8H16Br8 | 12.235 | 32 | −72430.91808 | 5.8084 6.4230 | −0.001 | 0.0024 |
| Our DFT code | r2scan+rvv10 (spin) | 500 | Ni8N8H16Br8 | 12.235 | 32 | −72430.91808 | 5.8086 6.4230 | 0.000 | 0.0014 |
| Our DFT code | r2scan+rvv10 (spin) | 500 | Ni8N8H16Br8 | 12.370 | 32 | −72431.90430 | 5.3561 6.2333 | −0.042 | 0.0018 |
| Our DFT code | r2scan+rvv10 (spin) | 500 | Ni8N8H16Br8 | 12.354 | 32 | −72431.90491 | 5.3750 6.2496 | 0.000 | 0.0013 |
| Our DFT code | r2scan+rvv10 (spin) | 500 | Ni8N8H16Br8 | 12.509 | 32 | −72431.55321 | 5.2485 6.1009 | 0.184 | 0.0014 |
| Our DFT code | r2scan+rvv10 (spin) | 500 | Ni8N8H16Br8 | 12.581 | 32 | −72431.55227 | 5.1730 6.0367 | 0.081 | 0.0020 |
| Our DFT code | r2scan+rvv10 (spin) | 500 | Ni8N8H16Br8 | 12.625 | 32 | −72431.55237 | 5.1271 5.9981 | 0.011 | 0.0013 |
| Our DFT code | r2scan+rvv10 (spin) | 500 | Ni8N8H16Br8 | 12.533 | 32 | −72431.64964 | 5.2056 6.0760 | −0.043 | 0.0017 |
| Our DFT code | r2scan+rvv10 (spin) | 500 | Ni8N8H16Br8 | 12.517 | 32 | −72431.65041 | 5.2234 6.0914 | −0.010 | 0.0016 |
| Our DFT code | r2scan+rvv10 (spin) | 500 | Ni8N8H16Br8 | 12.716 | 32 | −72431.45815 | 5.0543 5.9273 | 0.113 | 0.0003 |
| Our DFT code | r2scan+rvv10 (spin) | 500 | Ni8N8H16Br8 | 12.795 | 32 | −72431.46007 | 4.9745 5.8607 | 0.015 | 0.0007 |
